# A search for the voltage window for S9: Ra2HoIn2I13

Its self-consistent runs, the preliminary ones and those for corrections included. Energies and band edges depend on the cutoff and k-points, and different programs and functionals share no zero
| Program | Functional | Cutoff (eV) | Cell | Å³/atom | k-points | Energy (eV) | Pressure (GPa) | Largest force (eV/Å) |
| --- | --- | --- | --- | --- | --- | --- | --- | --- |
| VASP | r2scan+rvv10 (spin, 4f in the core) | 500 | Ho2I6 | 47.050 | 4 | −224.04359 |  | 0.0555 |
| VASP | r2scan+rvv10 (4f in the core) | 600 | Ho2I6 | 41.946 | 4 | −224.14514 | 0.015 | 0.0027 |
| VASP | r2scan+rvv10 (4f in the core) | 600 | Ho2I6 | 41.854 | 4 | −224.18281 | 0.009 | 0.0029 |
| VASP | r2scan+rvv10 (4f in the core) | 600 | Ho2I6 | 41.854 | 14 | −224.18326 | 0.004 | 0.0034 |
| VASP | r2scan+rvv10 (spin) | 500 | In2I6 | 41.817 | 10 | −195.37711 |  | 0.0607 |
| VASP | r2scan+rvv10 | 600 | In2I6 | 39.793 | 6 | −195.40604 | 0.001 | 0.0163 |
| VASP | r2scan+rvv10 | 600 | In2I6 | 39.793 | 24 | −195.42696 | −0.045 | 0.0297 |
| VASP | r2scan+rvv10 (spin) | 500 | Ra4I8 | 45.977 | 6 | −475.64024 |  | 0.1343 |
| VASP | r2scan+rvv10 | 600 | Ra4I8 | 44.560 | 5 | −475.71746 | 0.016 | 0.0119 |
| VASP | r2scan+rvv10 | 600 | Ra4I8 | 44.560 | 16 | −475.74414 | −0.025 | 0.0195 |
| VASP | r2scan+rvv10 (spin) | 500 | Ra1I8In2 | 57.382 | 4 | −313.45057 |  | 0.1263 |
| VASP | r2scan+rvv10 | 600 | Ra1I8In2 | 47.388 | 4 | −313.82586 | 0.010 | 0.0277 |
| VASP | r2scan+rvv10 | 600 | Ra1I8In2 | 47.654 | 4 | −313.80471 | −0.018 | 0.0197 |
| VASP | r2scan+rvv10 | 600 | Ra1I8In2 | 47.654 | 16 | −313.83330 | −0.040 | 0.0415 |
| VASP | r2scan+rvv10 (spin) | 500 | In8I16 | 44.304 | 5 | −581.31079 |  | 0.0279 |
| VASP | r2scan+rvv10 | 600 | In8I16 | 42.936 | 3 | −581.33324 | −0.056 | 0.0092 |
| VASP | r2scan+rvv10 | 600 | In8I16 | 42.936 | 10 | −581.39977 | −0.080 | 0.0332 |
| VASP | r2scan+rvv10 (spin) | 500 | Li4In4I16 | 40.375 | 4 | −515.31622 |  | 0.0679 |
| VASP | r2scan+rvv10 | 600 | Li4In4I16 | 38.098 | 3 | −515.47315 | 0.008 | 0.0163 |
| VASP | r2scan+rvv10 | 600 | Li4In4I16 | 38.098 | 11 | −515.50384 | −0.014 | 0.0192 |
| VASP | r2scan+rvv10 (spin) | 500 | Ra4In4I12 | 45.968 | 4 | −665.05294 |  | 0.1588 |
| VASP | r2scan+rvv10 | 600 | Ra4In4I12 | 44.318 | 4 | −665.21977 | 0.005 | 0.0148 |
| VASP | r2scan+rvv10 | 600 | Ra4In4I12 | 44.318 | 11 | −665.20563 | 0.012 | 0.0193 |
| VASP | r2scan+rvv10 (spin) | 500 | Ra6Li3I14 | 42.894 | 3 | −778.69319 |  | 0.1991 |
| VASP | r2scan+rvv10 | 600 | Ra6Li3I14 | 42.092 | 3 | −778.95451 | −0.003 | 0.0188 |
| VASP | r2scan+rvv10 | 600 | Ra6Li3I14 | 42.092 | 16 | −778.96868 | −0.025 | 0.0349 |
| VASP | r2scan+rvv10 (spin) | 500 | Ra2Li4I8 | 40.173 | 4 | −361.75722 |  | 0.0723 |
| VASP | r2scan+rvv10 | 600 | Ra2Li4I8 | 39.234 | 4 | −361.81611 | 0.012 | 0.0125 |
| VASP | r2scan+rvv10 | 600 | Ra2Li4I8 | 39.234 | 9 | −361.82850 | −0.015 | 0.0128 |
| VASP | r2scan+rvv10 (spin) | 500 | Li4In4I12 | 37.377 | 6 | −415.25768 |  | 0.0778 |
| VASP | r2scan+rvv10 | 600 | Li4In4I12 | 36.394 | 4 | −415.30273 | −0.002 | 0.0106 |
| VASP | r2scan+rvv10 | 600 | Li4In4I12 | 36.394 | 14 | −415.30908 | −0.012 | 0.0164 |
| VASP | r2scan+rvv10 (spin) | 500 | Ra4Li4I12 | 43.989 | 4 | −599.04569 |  | 0.1203 |
| VASP | r2scan+rvv10 | 600 | Ra4Li4I12 | 41.375 | 3 | −599.22125 | −0.013 | 0.0139 |
| VASP | r2scan+rvv10 | 600 | Ra4Li4I12 | 41.375 | 12 | −599.24388 | −0.018 | 0.0103 |
